# Local structure and the atoms' vibrations: MnSn4HN3, polymorph S429

The nominal charges in MnSn4HN3 are Mn +2, Sn +2, H -1 and N -3.

Local structure and the atoms' vibrations of polymorph S429: near contacts, from the learned potential's harmonic phonons
| Pair | Contacts in the primitive cell | Mean length (Å) | Static variance (Å²) | Thermal σ² at 20 K (Å²) | At 300 K | Range of lengths (Å) | Range of σ² at 300 K |
| --- | --- | --- | --- | --- | --- | --- | --- |
| H–N | 2 | 1.025 | 0.0000 | 0.0053 | 0.0053 | 1.025 to 1.025 | 0.0053 to 0.0053 |
| Sn–H from 2.60 Å | 2 | 2.595 | 0.0000 | 0.0151 | 0.0160 | 2.595 to 2.595 | 0.0160 to 0.0160 |
| Sn–H from 3.21 Å | 4 | 3.209 | 0.0000 | 0.0162 | 0.0329 | 3.209 to 3.209 | 0.0329 to 0.0329 |
| Sn–H from 3.46 Å | 8 | 3.469 | 0.0000 | 0.0245 | 0.0450 | 3.463 to 3.475 | 0.0443 to 0.0458 |
| Mn–N | 8 | 2.114 | 0.0018 | 0.0036 | 0.0051 | 2.078 to 2.181 | 0.0044 to 0.0064 |
| Sn–N | 14 | 2.137 | 0.0008 | 0.0028 | 0.0037 | 2.102 to 2.180 | 0.0033 to 0.0042 |

The atoms' vibrations in S429, where β is the reduced partition function ratio for a nominal isotope one unit heavier than the element's mean mass
| Element | Kinetic energy at 300 K (meV) | Mean force constant (N/m) | 1000 ln β per mass unit at 300 K | At 600 K |
| --- | --- | --- | --- | --- |
| H | 147.95 | 234 | 2103.07 | 840.43 |
| N | 55.60 | 249 | 43.36 | 12.44 |
| Mn | 42.23 | 158 | 2.39 | 0.62 |
| Sn | 40.25 | 144 | 0.47 | 0.12 |

Limits and warnings
The motion is harmonic, so the peaks are symmetric. These values have no error bar of their own.
The potential has no spins, so magnetic order, its heat capacity and its coupling to the lattice are left out.
In S429 40% of the rms force at 100 K isn't harmonic, so its values at that temperature and above are rough.
No separate long-range electric term is added to the phonons, so the splitting of longitudinal from transverse optical modes is missing at Γ and rough near it.
A shell ends at the widest gap in its distances that begins within 1.35 times the shortest. For loose contacts a small change of structure can move that end far, so their counts and means can't be compared between polymorphs. The Sn–H contacts stop at 3.475 Å, and the next is at 4.267 Å.
Hydrogen's ln β is rough, since it is first order in a mass that doubles.

Wall time and hardware
The phonons, the pair distributions and the neutron spectra together, in the learned potential, for S429 (18 atoms in the cell): 23 s on one H100 and 20 CPU cores, both shared with up to five other calculations.
